# The removal of an element for F1-1: LiLaYGe3Se9Cl

Its self-consistent runs, the preliminary ones and those for corrections included. Energies and band edges depend on the cutoff and k-points, and different programs and functionals share no zero
| Program | Functional | Cutoff (eV) | Cell | Å³/atom | k-points | Energy (eV) | Pressure (GPa) | Largest force (eV/Å) |
| --- | --- | --- | --- | --- | --- | --- | --- | --- |
| VASP | r2scan+rvv10 (spin) | 500 | La4Y4Ge12Se36Cl4 | 34.615 | 3 | −948.80027 |  | 0.2146 |
| VASP | r2scan+rvv10 | 600 | La4Y4Ge12Se36Cl4 | 33.395 | 6 | −949.00094 | −0.011 | 0.0122 |
| VASP | r2scan+rvv10 | 600 | La4Y4Ge12Se36Cl4 | 33.395 | 20 | −949.00381 | 0.010 | 0.0087 |
| VASP | r2scan+rvv10 (spin) | 500 | La4Y4Ge12Se36Cl4 | 33.526 | 3 | −945.06653 |  | 2.3767 |
| VASP | r2scan+rvv10 | 600 | La4Y4Ge12Se36Cl4 | 33.395 | 7 | −949.00199 | 0.008 | 0.0087 |
| VASP | r2scan+rvv10 (spin) | 500 | La2Cl6 | 26.934 | 9 | −115.72339 |  | 0.0185 |
| VASP | r2scan+rvv10 | 600 | La2Cl6 | 26.326 | 9 | −115.74468 | 0.007 | 0.0037 |
| VASP | r2scan+rvv10 | 600 | La2Cl6 | 26.326 | 16 | −115.74474 | 0.091 | 0.0021 |
| VASP | r2scan+rvv10 (spin) | 500 | Ge2Se4 | 28.101 | 6 | −85.32392 |  | 0.0146 |
| VASP | r2scan+rvv10 | 600 | Ge2Se4 | 28.296 | 5 | −85.18524 | 0.009 | 0.0044 |
| VASP | r2scan+rvv10 | 600 | Ge2Se4 | 28.296 | 18 | −85.31183 | −0.188 | 0.1117 |
| VASP | r2scan+rvv10 (spin) | 500 | La4Se8 | 26.303 | 8 | −254.73332 |  | 0.0760 |
| VASP | r2scan+rvv10 | 600 | La4Se8 | 26.010 | 8 | −254.74907 | −0.014 | 0.0143 |
| VASP | r2scan+rvv10 | 600 | La4Se8 | 26.010 | 26 | −254.75082 | 0.014 | 0.0294 |
| VASP | r2scan+rvv10 | 600 | La4Se8 | 26.010 | 25 | −254.75061 | 0.011 | 0.0352 |
| VASP | r2scan+rvv10 (spin) | 500 | Y8Se12 | 29.041 | 6 | −374.41968 |  | 0.0348 |
| VASP | r2scan+rvv10 | 600 | Y8Se12 | 28.615 | 4 | −374.46440 | 0.005 | 0.0038 |
| VASP | r2scan+rvv10 | 600 | Y8Se12 | 28.615 | 15 | −374.45224 | 0.040 | 0.0111 |
| VASP | r2scan+rvv10 (spin) | 500 | Y4Se8 | 23.228 | 10 | −215.67572 |  | 0.1321 |
| VASP | r2scan+rvv10 | 600 | Y4Se8 | 22.989 | 10 | −215.69891 | −0.008 | 0.0082 |
| VASP | r2scan+rvv10 | 600 | Y4Se8 | 22.989 | 36 | −215.71187 | −0.004 | 0.0203 |
| VASP | r2scan+rvv10 | 600 | Y4Se8 | 22.989 | 25 | −215.70606 | 0.002 | 0.0416 |
| VASP | r2scan+rvv10 | 600 | La4Y4Ge12Se36Cl4 | 33.395 | 7 | −949.00197 | 0.012 | 0.0116 |
